# HSE06 under pressure for S1: Rb2Sr2AsN

Its self-consistent runs, the preliminary ones and those for corrections included. Energies and band edges depend on the cutoff and k-points, and different programs and functionals share no zero. A gap that is reported also takes in k-points off these meshes
| Program | Functional | Cutoff (eV) | Cell | Å³/atom | k-points | Energy (eV) | Band edges on its mesh (eV) | Pressure (GPa) | Largest force (eV/Å) |
| --- | --- | --- | --- | --- | --- | --- | --- | --- | --- |
| Our DFT code | r2scan+rvv10 | 500 | Rb4Sr4As2N2 | 33.805 | 36 | −37824.18880 | 5.6239 5.8077 | −0.037 | 0.0010 |
| Our DFT code | r2scan+rvv10 | 500 | Rb4Sr4As2N2 | 34.145 | 36 | −37824.18260 | 5.5296 5.7094 | −0.251 | 0.0014 |
| Our DFT code | r2scan+rvv10 | 500 | Rb4Sr4As2N2 | 34.145 | 36 | −37824.18462 | 5.5399 5.7085 | −0.199 | 0.0017 |
| Our DFT code | r2scan+rvv10 | 500 | Rb4Sr4As2N2 | 34.145 | 36 | −37824.18173 | 5.5337 5.7188 | −0.311 | 0.0013 |
| Our DFT code | r2scan+rvv10 | 500 | Rb4Sr4As2N2 | 33.805 | 36 | −37824.18897 | 5.6253 5.7971 | −0.005 | 0.0006 |
| Our DFT code | r2scan+rvv10 | 500 | Rb4Sr4As2N2 | 33.469 | 36 | −37824.18697 | 5.7093 5.9191 | 0.122 | 0.0008 |
| Our DFT code | r2scan+rvv10 | 500 | Rb4Sr4As2N2 | 34.145 | 36 | −37824.18657 | 5.5385 5.7005 | −0.196 | 0.0006 |
| Our DFT code | hse06 | 500 | Rb4Sr4As2N2 | 33.805 | 13 | −37754.63216 | 5.2491 5.8125 |  |  |
| Our DFT code | r2scan+rvv10 | 500 | Rb4Sr4As2N2 | 33.469 | 23 | −37824.18672 | 5.7051 5.9191 |  |  |
| Our DFT code | r2scan+rvv10 | 500 | Rb4Sr4As2N2 | 33.805 | 23 | −37824.18853 | 5.6198 5.8077 |  |  |
| Our DFT code | r2scan+rvv10 | 500 | Rb4Sr4As2N2 | 34.145 | 23 | −37824.18631 | 5.5344 5.7005 |  |  |
| Our DFT code | hse06 | 500 | Rb4Sr4As2N2 | 33.469 | 13 | −37754.61547 | 5.3307 5.9254 |  |  |
| Our DFT code | hse06 | 500 | Rb4Sr4As2N2 | 33.805 | 13 | −37754.63189 | 5.2493 5.8133 |  |  |
| Our DFT code | hse06 | 500 | Rb4Sr4As2N2 | 34.145 | 13 | −37754.64372 | 5.1685 5.7055 |  |  |
